# A search under pressure: Ba3Sr2PbSe6O18

DFT here is VASP in r²SCAN+rVV10.

PbSeO3 at 15 GPa, as DFT relaxed it:
P21/c; a 5.945, b 6.199, c 8.757, α 90.0, β 127.1, γ 90.0
Pb 4e 0.884 0.405 0.116
Se 4e 0.644 0.984 0.880
O 4e 0.359 0.112 0.305
O 4e 0.334 0.880 0.814
O 4e 0.882 0.807 0.049
Pb has 6 O at 2.33–2.63 Å; Se has 3 O at 1.69–1.71 Å.

VASP's OSZICAR for PbSeO3 at 15 GPa, and the stress from its OUTCAR, to which the script adds a correction for the finite basis (the Pulay stress):
       N       E                     dE             d eps       ncg     rms          rms(c)
DAV:   1    -0.369201031850E+03   -0.36920E+03   -0.27625E+00  8292   0.165E+01    0.131E+00
DAV:   2    -0.369224238252E+03   -0.23206E-01   -0.49111E-01 11070   0.470E+00    0.743E-01
DAV:   3    -0.369225256585E+03   -0.10183E-02   -0.24650E-02  9864   0.921E-01    0.362E-01
DAV:   4    -0.369225938373E+03   -0.68179E-03   -0.29172E-03  9440   0.632E-01    0.842E-02
DAV:   5    -0.369226043981E+03   -0.10561E-03   -0.69620E-04 11208   0.186E-01    0.308E-02
DAV:   6    -0.369226072156E+03   -0.28175E-04   -0.15681E-04 10640   0.776E-02    0.198E-02
DAV:   7    -0.369226074965E+03   -0.28091E-05   -0.15737E-05  5392   0.506E-02
   1 F= -.36922607E+03 E0= -.36922607E+03  d E =-.279601E-20
  in kB     148.07228   148.03922   148.16278     0.00000     0.00000     0.02222
  external pressure =      148.09 kB  Pullay stress =        0.00 kB

SrSeO3 at 15 GPa, as DFT relaxed it:
P21/m; a 4.282, b 5.169, c 5.963, α 90.0, β 105.1, γ 90.0
Sr 2e 0.836 0.250 0.706
Se 2e 0.571 0.250 0.150
O 4f 0.312 0.001 0.668
O 2e 0.833 0.750 0.875
Sr has 9 O at 2.47–2.77 Å; Se has 3 O at 1.68–1.70 Å.

VASP's OSZICAR for SrSeO3 at 15 GPa, and the stress from its OUTCAR, to which the script adds a correction for the finite basis (the Pulay stress):
       N       E                     dE             d eps       ncg     rms          rms(c)
DAV:   1    -0.122234252938E+03   -0.12223E+03   -0.19122E+00  5784   0.151E+01    0.171E+01
DAV:   2    -0.122226057044E+03    0.81959E-02   -0.81139E-02  6676   0.360E+00    0.102E+01
DAV:   3    -0.122226479936E+03   -0.42289E-03   -0.31103E-02  5772   0.103E+00    0.160E+00
DAV:   4    -0.122225829699E+03    0.65024E-03   -0.29737E-03  6936   0.566E-01    0.584E-01
DAV:   5    -0.122225878351E+03   -0.48652E-04   -0.41906E-04  6512   0.137E-01    0.158E-01
DAV:   6    -0.122225868109E+03    0.10242E-04   -0.83355E-05  7584   0.122E-01    0.285E-02
DAV:   7    -0.122225865811E+03    0.22978E-05   -0.13221E-05  5320   0.467E-02
   1 F= -.12222587E+03 E0= -.12222587E+03  d E =-.232084E-27
  in kB     148.27860   148.05825   148.11071     0.00000     0.00000    -0.04906
  external pressure =      148.15 kB  Pullay stress =        0.00 kB

BaSeO3 at 15 GPa, as DFT relaxed it:
R3c; a 5.777, b 5.777, c 13.946, α 90.0, β 90.0, γ 120.0
Ba 6a 0.333 0.667 0.392
Se 6a 0.333 0.667 0.637
O 18b 0.965 0.470 0.242
Ba has 12 O at 2.79–2.97 Å; Se has 3 O at 1.72 Å.

VASP's OSZICAR for BaSeO3 at 15 GPa, and the stress from its OUTCAR, to which the script adds a correction for the finite basis (the Pulay stress):
       N       E                     dE             d eps       ncg     rms          rms(c)
DAV:   1    -0.137180174602E+03   -0.13718E+03   -0.26038E+00  3632   0.142E+01    0.163E+00
DAV:   2    -0.137162591621E+03    0.17583E-01   -0.12487E-01  4224   0.292E+00    0.732E-01
DAV:   3    -0.137161111244E+03    0.14804E-02   -0.71889E-03  3680   0.451E-01    0.377E-01
DAV:   4    -0.137160808413E+03    0.30283E-03   -0.39536E-03  3952   0.292E-01    0.793E-02
DAV:   5    -0.137160847095E+03   -0.38682E-04   -0.48919E-04  3856   0.157E-01    0.636E-02
DAV:   6    -0.137160855352E+03   -0.82569E-05   -0.40349E-05  4176   0.402E-02    0.224E-02
DAV:   7    -0.137160867905E+03   -0.12554E-04   -0.13044E-05  3440   0.217E-02    0.838E-03
DAV:   8    -0.137160866312E+03    0.15931E-05   -0.66305E-07  2224   0.812E-03
   1 F= -.13716087E+03 E0= -.13716087E+03  d E =-.180543E-21
  in kB     149.27692   149.27692   148.05000    -0.00000    -0.00000     0.00000
  external pressure =      148.87 kB  Pullay stress =        0.00 kB
